# A swap for CeSc3Al4O12: Ce3Sc5Al8O24

Its self-consistent runs, the preliminary ones and those for corrections included. Energies and band edges depend on the program, functional, cutoff and k-points. A gap that is reported also takes in k-points off these meshes. Identical rows are listed once. This build of our DFT code has its own zero of energy, so its totals and levels can't be compared with an earlier build's, and its gaps can differ too
| Program | Functional | Cutoff (eV) | Cell | Å³/atom | k-points | Energy (eV) | Band edges on its mesh (eV) | Pressure (GPa) | Largest force (eV/Å) |
| --- | --- | --- | --- | --- | --- | --- | --- | --- | --- |
| Our DFT code | r2scan+rvv10 (spin) | 500 | Ce1Sc3Al4O12 | 9.761 | 14 | −169.09690 | −2.0578 −0.9242 | 0.166 | 0.0223 |
| Our DFT code | r2scan+rvv10 (spin) | 500 | Ce1Sc3Al4O12 | 9.772 | 14 | −169.09738 | −2.0567 −0.9221 | −0.010 | 0.0023 |
| Our DFT code | r2scan+rvv10 (spin) | 500 | Ce1Sc3Al4O12 | 9.772 | 40 | −169.09739 | −2.0567 −0.9221 | −0.010 | 0.0023 |
| Our DFT code | r2scan+rvv10 (spin) | 500 | Ce4Sc12Al16O48 | 9.772 | 8 | −674.59806 | −2.0396 −1.0439 | 1.442 | 0.0104 |
| Our DFT code | r2scan+rvv10 (spin) | 500 | Ce4Sc12Al16O48 | 9.772 | 8 | −674.52630 | −2.0478 −1.0393 | 1.494 | 0.0107 |
| Our DFT code | r2scan+rvv10 (spin) | 500 | Ce4Sc12Al16O48 | 9.772 | 8 | −674.52334 | −2.0385 −1.0514 | 1.435 | 0.0109 |
| Our DFT code | r2scan+rvv10 (spin) | 500 | Ce1Sc3Al4O12 | 9.772 | 23 | −169.09739 | −2.0567 −0.9216 | −0.010 | 0.0023 |
| Our DFT code | r2scan+rvv10 (spin) | 500 | Ce1Sc3Al4O12 | 9.772 | 40 | −169.09739 | −2.0567 −0.9221 |  |  |
| Our DFT code | r2scan+rvv10 (spin) | 500 | Ce1Sc3Al4O12 | 9.772 | 10 | −169.09731 | −2.0567 −0.9221 | −0.010 | 0.0023 |
| Our DFT code | r2scan+rvv10 (spin) | 500 | Ce4Sc12Al16O48 | 9.772 | 14 | −674.59839 | −2.0396 −1.0431 | 1.442 | 0.0104 |
| Our DFT code | r2scan+rvv10 (spin) | 500 | Ce4Sc12Al16O48 | 9.772 | 14 | −674.52664 | −2.0478 −1.0381 | 1.494 | 0.0107 |
| Our DFT code | r2scan+rvv10 (spin) | 500 | Ce4Sc12Al16O48 | 9.772 | 14 | −674.52368 | −2.0385 −1.0499 | 1.435 | 0.0109 |
| Our DFT code | r2scan+rvv10 (spin) | 500 | Ce4Sc12Al16O48 | 9.772 | 8 | −676.38921 | −2.0569 −0.9222 | −0.007 | 0.0046 |
